# HSE06 under pressure for S8: Bi3SbW3I32

Its self-consistent runs, the preliminary ones and those for corrections included. Energies and band edges depend on the cutoff and k-points, and different programs and functionals share no zero. A gap that is reported also takes in k-points off these meshes
| Program | Functional | Cutoff (eV) | Cell | Å³/atom | k-points | Energy (eV) | Band edges on its mesh (eV) | Pressure (GPa) | Largest force (eV/Å) |
| --- | --- | --- | --- | --- | --- | --- | --- | --- | --- |
| Our DFT code | r2scan+rvv10 | 500 | Bi3W3Sb1I32 | 41.312 | 22 | −315741.96740 | 5.1371 5.4240 | −0.093 | 0.0015 |
| Our DFT code | r2scan+rvv10 | 500 | Bi3W3Sb1I32 | 41.728 | 22 | −315741.94519 | 4.9954 5.3050 | −0.202 | 0.0017 |
| Our DFT code | r2scan+rvv10 | 500 | Bi3W3Sb1I32 | 41.728 | 22 | −315741.94759 | 4.9886 5.3079 | −0.209 | 0.0017 |
| Our DFT code | r2scan+rvv10 | 500 | Bi3W3Sb1I32 | 41.728 | 22 | −315741.94984 | 5.0136 5.2915 | −0.195 | 0.0025 |
| Our DFT code | r2scan+rvv10 | 500 | Bi3W3Sb1I32 | 41.312 | 22 | −315741.96685 | 5.1370 5.4257 | −0.087 | 0.0009 |
| Our DFT code | r2scan+rvv10 | 500 | Bi3W3Sb1I32 | 41.312 | 22 | −315741.96691 | 5.1349 5.4209 | −0.088 | 0.0017 |
| Our DFT code | r2scan+rvv10 | 500 | Bi3W3Sb1I32 | 41.312 | 22 | −315741.96548 | 5.1473 5.4240 | −0.089 | 0.0020 |
| Our DFT code | r2scan+rvv10 | 500 | Bi3W3Sb1I32 | 40.901 | 22 | −315741.97045 | 5.2762 5.5493 | 0.027 | 0.0016 |
| Our DFT code | r2scan+rvv10 | 500 | Bi3W3Sb1I32 | 41.728 | 22 | −315741.95269 | 4.9992 5.3006 | −0.201 | 0.0023 |
| Our DFT code | r2scan+rvv10 | 500 | Bi3W3Sb1I32 | 40.901 | 22 | −315741.97043 | 5.2762 5.5495 | 0.027 | 0.0016 |
| Our DFT code | r2scan+rvv10 | 500 | Bi3W3Sb1I32 | 41.728 | 22 | −315741.95271 | 4.9993 5.3004 | −0.201 | 0.0023 |
| Our DFT code | hse06 | 500 | Bi3W3Sb1I32 | 41.312 | 3 | −315414.51788 | 4.8690 5.4941 |  |  |
| Our DFT code | hse06 (U for its start only) | 500 | Bi3W3Sb1I32 | 41.312 | 3 | −315414.52558 | 4.8690 5.4941 |  |  |
| Our DFT code | r2scan+rvv10 | 500 | Bi3W3Sb1I32 | 40.901 | 10 | −315741.96924 | 5.2764 5.6422 |  |  |
| Our DFT code | r2scan+rvv10 | 500 | Bi3W3Sb1I32 | 41.312 | 10 | −315741.96623 | 5.1373 5.5156 |  |  |
| Our DFT code | r2scan+rvv10 | 500 | Bi3W3Sb1I32 | 41.728 | 10 | −315741.95157 | 4.9995 5.3907 |  |  |
| Our DFT code | hse06 | 500 | Bi3W3Sb1I32 | 40.901 | 3 | −315414.43197 | 5.0222 5.6083 |  |  |
| Our DFT code | hse06 | 500 | Bi3W3Sb1I32 | 41.312 | 3 | −315414.52297 | 4.8827 5.4867 |  |  |
| Our DFT code | hse06 | 500 | Bi3W3Sb1I32 | 41.728 | 3 | −315414.60434 | 4.7442 5.3667 |  |  |
